# A search for the first reaction for F1-1: KGdAl8O14

Its self-consistent runs, the preliminary ones and those for corrections included. Energies and band edges depend on the cutoff and k-points, and different programs and functionals share no zero
| Program | Functional | Cutoff (eV) | Cell | Å³/atom | k-points | Energy (eV) | Pressure (GPa) | Largest force (eV/Å) |
| --- | --- | --- | --- | --- | --- | --- | --- | --- |
| VASP | r2scan+rvv10 (spin) | 500 | Al4O6 | 8.514 | 13 | −95.09788 |  | 0.0294 |
| VASP | r2scan+rvv10 | 600 | Al4O6 | 8.441 | 10 | −95.10422 | 0.030 | 0.0027 |
| VASP | r2scan+rvv10 | 600 | Al4O6 | 8.441 | 32 | −95.10554 | 0.064 | 0.0028 |
| VASP | r2scan+rvv10 (spin) | 500 | Gd4Al4O12 | 10.325 | 10 | −330.23234 |  | 0.0381 |
| VASP | r2scan+rvv10 (spin) | 600 | Gd4Al4O12 | 10.267 | 8 | −330.27771 | 0.022 | 0.0041 |
| VASP | r2scan+rvv10 (spin) | 500 | Gd4Al4O12 | 10.267 | 10 | −330.24620 |  | 0.0051 |
| VASP | r2scan+rvv10 (spin) | 500 | Gd4Al4O12 | 10.267 | 10 | −330.23663 |  | 0.0046 |
| VASP | r2scan+rvv10 (spin) | 500 | Gd4Al4O12 | 10.267 | 10 | −330.24016 |  | 0.0046 |
| VASP | r2scan+rvv10 (spin) | 600 | Gd4Al4O12 | 10.267 | 26 | −330.28981 | −0.015 | 0.0049 |
| VASP | r2scan+rvv10 (spin) | 500 | K16Al16O32 | 14.321 | 4 | −604.81693 |  | 0.1007 |
| VASP | r2scan+rvv10 | 600 | K16Al16O32 | 14.055 | 3 | −604.88695 | −0.032 | 0.0154 |
| VASP | r2scan+rvv10 | 600 | K16Al16O32 | 14.055 | 12 | −604.89090 | −0.039 | 0.0165 |
| VASP | r2scan+rvv10 (spin) | 500 | K2Al22O34 | 10.652 | 4 | −550.91086 |  | 0.0775 |
| VASP | r2scan+rvv10 | 600 | K2Al22O34 | 10.560 | 3 | −550.91784 | 0.015 | 0.0062 |
| VASP | r2scan+rvv10 | 600 | K2Al22O34 | 10.560 | 12 | −550.92272 | 0.005 | 0.0052 |
| VASP | r2scan+rvv10 | 600 | O1H2 | 650.000 | 1 | −15.06425 | −0.002 | 0.0013 |
| VASP | r2scan+rvv10 | 600 | O1H2 | 650.000 | 1 | −15.06426 | −0.002 | 0.0012 |
| VASP | r2scan+rvv10 (spin) | 500 | H24O12 | 7.553 | 6 | −189.25167 |  | 0.1471 |
| VASP | r2scan+rvv10 | 600 | H24O12 | 7.623 | 6 | −189.36404 | 0.038 | 0.0118 |
| VASP | r2scan+rvv10 | 600 | H24O12 | 7.623 | 16 | −189.36405 | −0.232 | 0.0119 |
| VASP | r2scan+rvv10 (spin) | 500 | H24O12 | 7.799 | 6 | −189.14530 |  | 0.1302 |
| VASP | r2scan+rvv10 | 600 | H24O12 | 7.701 | 6 | −189.29032 | 0.011 | 0.0062 |
| VASP | r2scan+rvv10 | 600 | H24O12 | 7.701 | 18 | −189.29003 | −0.193 | 0.0065 |
| VASP | r2scan+rvv10 (spin) | 500 | H8O4 | 6.227 | 12 | −63.04217 |  | 0.1829 |
| VASP | r2scan+rvv10 | 600 | H8O4 | 6.064 | 12 | −63.09340 | 0.126 | 0.0226 |
| VASP | r2scan+rvv10 | 600 | H8O4 | 6.064 | 40 | −63.09294 | −0.169 | 0.0225 |
| VASP | r2scan+rvv10 (spin) | 500 | Al4H4O8 | 7.366 | 18 | −127.34378 |  | 0.1773 |
| VASP | r2scan+rvv10 | 600 | Al4H4O8 | 7.278 | 12 | −127.36646 | 0.028 | 0.0210 |
| VASP | r2scan+rvv10 | 600 | Al4H4O8 | 7.278 | 42 | −127.36752 | 0.033 | 0.0212 |
